# Carrier masses: Sr4Cu8Si5Se3O24, polymorph S8

The nominal charges in Sr4Cu8Si5Se3O24 are Sr +2, Cu +1, Si +4, Se +4 and O -2.

Band edges (VASP, r²SCAN without spin–orbit coupling; interpolated by BoltzTraP2)
| State | Share that it stands for at 300 K | k-points | Valence top (eV) | Conduction bottom (eV) | Gap (eV) | Fit's miss at held-out points (meV) |
| --- | --- | --- | --- | --- | --- | --- |
| S8 | 1.00 | 83 | 4.370 | 6.394 | 2.024 | 1.1 |

Effective masses at 300 K and a net doping of 10¹⁷ per cm³, in mₑ (BoltzTraP2; the conductivity mass is the harmonic mean of three perpendicular axes; k and [u v w], a lattice direction within 8°, refer to the cell that was run, which may be oblique and unlike the conventional one, and directions in round brackets are Cartesian in its frame; ± is the largest change with a tenth of the k-points left out)
| State | Carriers | Edge's character in the run that relaxed the cell | Edge at k | Valleys there, with spin | Band's width (eV) | Conductivity mass | Lightest | Heaviest | Density-of-states mass |
| --- | --- | --- | --- | --- | --- | --- | --- | --- | --- |
| S8 | holes | Cu d 78%, O p 13% | (0, 0.5, 0.5) | 2 | 0.05 | over 30 | 25 along [0 1 0] | over 30 along [1 −1 1] | flat |
| S8 | electrons | O p 27%, Cu d 24%, Se p 18% | (0, 0, 0.5) | 2 | 0.17 | 3.82 ± 0.08 | 2.3 along (0.10, 0.97, −0.21) | 7.1 along [−1 0 2] | 3.2 |

The undoped crystal, with the gap for atoms at rest widened by 2.29 eV, as the dielectric-dependent hybrid of r²SCAN widens it
| State | T (K) | Gap (eV) | N_c (per cm³) | N_v (per cm³) | Carriers of each kind (per cm³) |
| --- | --- | --- | --- | --- | --- |
| S8 | 300 | 4.31 | 1.4×10²⁰ | 1.3×10²¹ | 2.5×10⁻¹⁶ |
| S8 | 600 | 4.31 | 5.9×10²⁰ | 2.0×10²¹ | 840 |
| S8 | 900 | 4.31 | 1.2×10²¹ | 2.4×10²¹ | 1.4×10⁹ |

No mobility from the Boltzmann equation
For holes: The holes' conductivity mass is over 3 electron masses, so they would go only about an atomic spacing between collisions, and band transport doesn't describe them.
For electrons: The electrons' conductivity mass is over 3 electron masses, so they would go only about an atomic spacing between collisions, and band transport doesn't describe them.

Wall time and hardware
VASP, r²SCAN, the density and the bands at 83 k-points, with their fit; 44 atoms; 3500 s on 16 CPUs (AMD EPYC)
BoltzTraP2, four fits of the bands with their transport sums; 44 atoms; 14 s on 4 CPUs (AMD EPYC)
BoltzTraP2, one fit with the sums for the Hall factor; 44 atoms; 24 s on 16 CPUs (Intel Xeon)
